# A search for the first reaction for F3-1: Eu3LuMg

Its self-consistent runs, the preliminary ones and those for corrections included. Energies and band edges depend on the program, functional, cutoff and k-points
| Program | Functional | Cutoff (eV) | Cell | Å³/atom | k-points | Energy (eV) | Pressure (GPa) | Largest force (eV/Å) |
| --- | --- | --- | --- | --- | --- | --- | --- | --- |
| VASP | r2scan+rvv10 (spin) | 500 | Eu1Mg1 | 31.879 | 18 | −43.11818 |  | 0.0000 |
| VASP | r2scan+rvv10 (spin) | 600 | Eu1Mg1 | 31.975 | 36 | −43.10322 | −0.050 | 0.0000 |
| VASP | r2scan+rvv10 (spin) | 500 | Eu2Mg2 | 31.975 | 39 | −86.15404 |  | 0.0000 |
| VASP | r2scan+rvv10 (spin) | 500 | Eu1Mg1 | 31.975 | 75 | −43.09103 |  | 0.0000 |
| VASP | r2scan+rvv10 (spin) | 500 | Eu2Mg2 | 31.975 | 42 | −86.35458 |  | 0.0000 |
| VASP | r2scan+rvv10 (spin) | 500 | Eu2Mg2 | 31.975 | 42 | −86.18825 |  | 0.0000 |
| VASP | r2scan+rvv10 (spin) | 500 | Eu2Mg2 | 31.975 | 69 | −86.19880 |  | 0.0000 |
| VASP | r2scan+rvv10 (spin) | 500 | Eu1Mg1 | 31.975 | 75 | −43.09258 |  | 0.0000 |
| VASP | r2scan+rvv10 (spin) | 500 | Eu2Mg2 | 31.975 | 74 | −86.33569 |  | 0.0000 |
| VASP | r2scan+rvv10 (spin) | 500 | Eu1Mg1 | 31.975 | 90 | −43.09091 |  | 0.0000 |
| VASP | r2scan+rvv10 (spin) | 600 | Eu2Mg2 | 31.975 | 100 | −86.38186 | −0.220 | 0.0000 |
| VASP | r2scan+rvv10 (spin) | 500 | Eu5Mg1 | 37.885 | 6 | −198.75785 |  | 0.0089 |
| VASP | r2scan+rvv10 (spin) | 600 | Eu5Mg1 | 36.708 | 12 | −198.88065 | −0.072 | 0.0006 |
| VASP | r2scan+rvv10 (spin) | 500 | Eu5Mg1 | 36.708 | 20 | −198.25339 |  | 0.1728 |
| VASP | r2scan+rvv10 (spin) | 500 | Eu5Mg1 | 36.708 | 20 | −198.80998 |  | 0.0022 |
| VASP | r2scan+rvv10 (spin) | 500 | Eu5Mg1 | 36.708 | 52 | −198.17320 |  | 0.1576 |
| VASP | r2scan+rvv10 (spin) | 500 | Eu5Mg1 | 36.708 | 36 | −198.32300 |  | 0.1629 |
| VASP | r2scan+rvv10 (spin) | 500 | Eu10Mg2 | 36.708 | 12 | −397.23064 |  | 0.3317 |
| VASP | r2scan+rvv10 (spin) | 500 | Eu10Mg2 | 36.708 | 12 | −396.87605 |  | 0.2852 |
| VASP | r2scan+rvv10 (spin) | 600 | Eu5Mg1 | 36.708 | 28 | −198.88360 | −0.187 | 0.0017 |
| VASP | r2scan+rvv10 (spin) | 500 | Eu2Mg2 | 32.251 | 16 | −86.22646 |  | 0.0146 |
| VASP | r2scan+rvv10 (spin) | 600 | Eu2Mg2 | 31.864 | 16 | −86.22749 | −0.005 | 0.0015 |
| VASP | r2scan+rvv10 (spin) | 500 | Eu2Mg2 | 31.864 | 45 | −86.35227 |  | 0.0022 |
| VASP | r2scan+rvv10 (spin) | 500 | Eu2Mg2 | 31.864 | 45 | −86.19176 |  | 0.0015 |
| VASP | r2scan+rvv10 (spin) | 500 | Eu4Mg4 | 31.864 | 27 | −172.43335 |  | 0.0013 |
| VASP | r2scan+rvv10 (spin) | 500 | Eu4Mg4 | 31.864 | 27 | −172.33558 |  | 0.0019 |
| VASP | r2scan+rvv10 (spin) | 500 | Eu4Mg4 | 31.864 | 30 | −172.43590 |  | 0.0017 |
| VASP | r2scan+rvv10 (spin) | 500 | Eu2Mg2 | 31.864 | 48 | −86.19284 |  | 0.0012 |
| VASP | r2scan+rvv10 (spin) | 600 | Eu2Mg2 | 31.470 | 20 | −86.39005 | 0.006 | 0.0038 |
| VASP | r2scan+rvv10 (spin) | 600 | Eu2Mg2 | 31.470 | 160 | −86.38989 | 0.086 | 0.0037 |
| VASP | r2scan+rvv10 (spin) | 500 | Eu4Mg1 | 38.715 | 6 | −159.91577 |  | 0.0573 |
| VASP | r2scan+rvv10 (spin) | 600 | Eu4Mg1 | 36.553 | 10 | −159.93951 | −0.030 | 0.0017 |
| VASP | r2scan+rvv10 (spin) | 500 | Eu4Mg1 | 36.553 | 21 | −159.28905 |  | 0.2594 |
| VASP | r2scan+rvv10 (spin) | 500 | Eu4Mg1 | 36.553 | 21 | −159.88511 |  | 0.0117 |
| VASP | r2scan+rvv10 (spin) | 500 | Eu4Mg1 | 36.553 | 21 | −159.91384 |  | 0.3439 |
| VASP | r2scan+rvv10 (spin) | 500 | Eu4Mg1 | 36.553 | 21 | −159.54967 |  | 0.6522 |
| VASP | r2scan+rvv10 (spin) | 500 | Eu8Mg2 | 36.553 | 22 | −318.71680 |  | 0.3364 |
| VASP | r2scan+rvv10 (spin) | 500 | Eu4Mg1 | 36.553 | 22 | −159.87918 |  | 0.0179 |
| VASP | r2scan+rvv10 (spin) | 500 | Eu8Mg2 | 36.553 | 15 | −319.82905 |  | 0.3213 |
| VASP | r2scan+rvv10 (spin) | 500 | Eu8Mg2 | 36.553 | 15 | −319.74101 |  | 0.0566 |
| VASP | r2scan+rvv10 (spin) | 500 | Eu8Mg2 | 36.553 | 22 | −318.62204 |  | 0.2341 |
| VASP | r2scan+rvv10 (spin) | 600 | Eu4Mg1 | 36.915 | 10 | −160.01303 | −0.002 | 0.0108 |
| VASP | r2scan+rvv10 (spin) | 600 | Eu8Mg2 | 37.011 | 9 | −320.01235 | −0.071 | 0.0029 |
| VASP | r2scan+rvv10 (spin) | 600 | Eu4Mg1 | 36.915 | 35 | −160.01620 | −0.005 | 0.0266 |
| VASP | r2scan+rvv10 (spin) | 600 | Eu8Mg2 | 37.011 | 25 | −320.00815 | −0.218 | 0.0146 |
| VASP | r2scan+rvv10 (spin) | 500 | Lu10Si6 | 22.120 | 6 | −437.82245 |  | 0.0912 |
| VASP | r2scan+rvv10 | 600 | Lu10Si6 | 22.146 | 9 | −437.85392 | −0.044 | 0.0215 |
| VASP | r2scan+rvv10 (spin) | 500 | Lu10Si6 | 22.146 | 16 | −437.79272 |  | 0.0171 |
| VASP | r2scan+rvv10 | 500 | Lu10Si6 | 22.146 | 16 | −437.79272 |  | 0.0177 |
| VASP | r2scan+rvv10 | 600 | Lu10Si6 | 22.146 | 20 | −437.81554 | −0.015 | 0.0298 |
| VASP | r2scan+rvv10 (spin) | 500 | Eu3Mg1 | 36.148 | 15 | −121.02838 |  | 0.0475 |
| VASP | r2scan+rvv10 (spin) | 600 | Eu3Mg1 | 35.443 | 15 | −121.07739 | 0.038 | 0.0021 |
| VASP | r2scan+rvv10 (spin) | 500 | Eu3Mg1 | 35.443 | 34 | −120.78050 |  | 0.1520 |
| VASP | r2scan+rvv10 (spin) | 500 | Eu3Mg1 | 35.443 | 34 | −121.01320 |  | 0.0144 |
| VASP | r2scan+rvv10 (spin) | 500 | Eu3Mg1 | 35.443 | 50 | −120.62429 |  | 0.1868 |
| VASP | r2scan+rvv10 (spin) | 500 | Eu6Mg2 | 35.443 | 24 | −241.45962 |  | 0.1015 |
| VASP | r2scan+rvv10 (spin) | 500 | Eu6Mg2 | 35.443 | 24 | −241.08243 |  | 0.1190 |
| VASP | r2scan+rvv10 (spin) | 500 | Eu6Mg2 | 35.443 | 39 | −241.10779 |  | 0.1057 |
| VASP | r2scan+rvv10 (spin) | 500 | Eu3Mg1 | 35.443 | 48 | −121.00833 |  | 0.0243 |
| VASP | r2scan+rvv10 (spin) | 500 | Eu6Mg2 | 35.443 | 39 | −241.55851 |  | 0.3006 |
| VASP | r2scan+rvv10 (spin) | 500 | Eu6Mg2 | 35.443 | 32 | −241.41501 |  | 0.1685 |
| VASP | r2scan+rvv10 (spin) | 500 | Eu3Mg1 | 35.443 | 42 | −121.00855 |  | 0.0215 |
| VASP | r2scan+rvv10 (spin) | 500 | Eu6Mg2 | 35.443 | 39 | −241.73734 |  | 0.2898 |
| VASP | r2scan+rvv10 (spin) | 500 | Eu3Mg1 | 35.443 | 48 | −121.01316 |  | 0.0264 |
| VASP | r2scan+rvv10 (spin) | 600 | Eu6Mg2 | 35.895 | 13 | −241.90685 | 0.014 | 0.0091 |
| VASP | r2scan+rvv10 (spin) | 600 | Eu3Mg1 | 35.443 | 162 | −121.05720 | 0.082 | 0.0294 |
| VASP | r2scan+rvv10 (spin) | 600 | Eu6Mg2 | 35.895 | 53 | −241.89514 | 0.013 | 0.0090 |
| VASP | r2scan+rvv10 (spin) | 500 | Eu2Mg1 | 35.930 | 12 | −82.05546 |  | 0.0657 |
| VASP | r2scan+rvv10 (spin) | 600 | Eu2Mg1 | 33.699 | 12 | −82.11072 | −0.078 | 0.0020 |
| VASP | r2scan+rvv10 (spin) | 600 | Eu2Mg1 | 34.058 | 14 | −82.11405 | 0.070 | 0.0020 |
| VASP | r2scan+rvv10 (spin) | 500 | Eu2Mg1 | 34.058 | 30 | −81.75608 |  | 0.4867 |
| VASP | r2scan+rvv10 (spin) | 500 | Eu2Mg1 | 34.058 | 30 | −82.08871 |  | 0.0086 |
| VASP | r2scan+rvv10 (spin) | 500 | Eu4Mg2 | 34.058 | 32 | −163.53337 |  | 0.4000 |
| VASP | r2scan+rvv10 (spin) | 500 | Eu2Mg1 | 34.058 | 34 | −82.09207 |  | 0.0119 |
| VASP | r2scan+rvv10 (spin) | 500 | Eu4Mg2 | 34.058 | 24 | −164.15361 |  | 0.0204 |
| VASP | r2scan+rvv10 (spin) | 500 | Eu4Mg2 | 34.058 | 24 | −163.58851 |  | 0.4105 |
| VASP | r2scan+rvv10 (spin) | 500 | Eu4Mg2 | 34.058 | 46 | −163.86797 |  | 0.3024 |
| VASP | r2scan+rvv10 (spin) | 500 | Eu2Mg1 | 34.058 | 38 | −82.08694 |  | 0.0030 |
| VASP | r2scan+rvv10 (spin) | 500 | Eu4Mg2 | 34.058 | 32 | −163.62431 |  | 0.5646 |
| VASP | r2scan+rvv10 (spin) | 600 | Eu2Mg1 | 34.058 | 108 | −82.11442 | −0.010 | 0.0079 |
| VASP | r2scan+rvv10 (spin) | 500 | Eu2Mg1 | 35.930 | 30 | −82.05121 |  | 0.0529 |
| VASP | r2scan+rvv10 (spin) | 500 | Eu2Mg1 | 35.930 | 30 | −81.81897 |  | 0.4352 |
| VASP | r2scan+rvv10 (spin) | 500 | Eu4Mg2 | 35.930 | 32 | −163.60586 |  | 0.3342 |
| VASP | r2scan+rvv10 (spin) | 500 | Eu2Mg1 | 35.930 | 34 | −82.05878 |  | 0.0552 |
